# Self-consistent phonons for F1-1: CsAlSnAs2

Its self-consistent runs, the preliminary ones and those for corrections included. Energies and band edges depend on the cutoff and k-points, and different programs and functionals share no zero. A gap that is reported also takes in k-points off these meshes
| Program | Functional | Cutoff (eV) | Cell | Å³/atom | k-points | Energy (eV) | Band edges on its mesh (eV) | Pressure (GPa) | Largest force (eV/Å) |
| --- | --- | --- | --- | --- | --- | --- | --- | --- | --- |
| Our DFT code | r2scan+rvv10 | 500 | Cs4Al4Sn4As8 | 30.432 | 9 | −87959.02618 | 6.9259 7.9231 | −0.066 | 0.0405 |
| Our DFT code | r2scan+rvv10 | 500 | Cs4Al4Sn4As8 | 30.378 | 14 | −87959.05332 | 6.9328 7.9698 | 0.004 | 0.0040 |
| Our DFT code | r2scan+rvv10 | 500 | Cs4Al4Sn4As8 | 30.378 | 20 | −87959.05334 | 6.9328 7.9698 | 0.004 | 0.0042 |
| Our DFT code | r2scan+rvv10 | 500 | Cs4Al4Sn4As8 | 30.378 | 9 | −87959.07508 | 6.8396 8.3343 | −0.001 | 0.0100 |
| Our DFT code | r2scan+rvv10 | 500 | Cs12Al12Sn12As24 | 31.618 | 3 | −263869.75139 | 6.4571 7.7295 | −0.091 | 2.1880 |
| Our DFT code | r2scan+rvv10 | 500 | Cs12Al12Sn12As24 | 31.618 | 3 | −263870.49092 | 6.7087 7.6890 | −0.653 | 2.2780 |
| Our DFT code | r2scan+rvv10 | 500 | Cs12Al12Sn12As24 | 31.618 | 3 | −263871.89616 | 6.5388 7.7993 | −0.485 | 1.8885 |
| Our DFT code | r2scan+rvv10 | 500 | Cs12Al12Sn12As24 | 31.618 | 3 | −263869.79266 | 6.6687 7.7379 | 0.346 | 4.1965 |
| Our DFT code | r2scan+rvv10 | 500 | Cs12Al12Sn12As24 | 31.618 | 3 | −263870.81332 | 6.4397 7.6930 | −0.636 | 2.5029 |
| Our DFT code | r2scan+rvv10 | 500 | Cs12Al12Sn12As24 | 31.618 | 3 | −263869.90924 | 6.6590 7.5319 | −0.324 | 3.7460 |
| Our DFT code | r2scan+rvv10 | 500 | Cs12Al12Sn12As24 | 31.618 | 3 | −263871.17386 | 6.5909 7.7644 | −0.813 | 2.2829 |
| Our DFT code | r2scan+rvv10 | 500 | Cs12Al12Sn12As24 | 31.618 | 3 | −263871.69371 | 6.5814 7.7181 | −0.646 | 2.0891 |
| Our DFT code | r2scan+rvv10 | 500 | Cs12Al12Sn12As24 | 31.618 | 3 | −263871.24242 | 6.5018 7.7325 | −0.134 | 2.2561 |
| Our DFT code | r2scan+rvv10 | 500 | Cs12Al12Sn12As24 | 31.618 | 3 | −263869.67113 | 6.5513 7.5942 | −0.132 | 2.7288 |
| Our DFT code | r2scan+rvv10 | 500 | Cs12Al12Sn12As24 | 31.618 | 3 | −263869.94226 | 6.4497 7.5557 | −0.533 | 2.5520 |
| Our DFT code | r2scan+rvv10 | 500 | Cs12Al12Sn12As24 | 31.618 | 3 | −263870.45108 | 6.6471 7.5850 | −0.545 | 2.4556 |
| Our DFT code | r2scan+rvv10 | 500 | Cs12Al12Sn12As24 | 31.618 | 3 | −263870.40030 | 6.4560 7.7191 | −0.325 | 2.4515 |
| Our DFT code | r2scan+rvv10 | 500 | Cs12Al12Sn12As24 | 31.618 | 3 | −263869.61752 | 6.6769 7.7173 | −0.060 | 3.7607 |
